# A search for the full decomposition for F3-1: Na4MnSiPt2Pb4CSeF36

Its self-consistent runs, the preliminary ones and those for corrections included. Energies and band edges depend on the cutoff and k-points, and different programs and functionals share no zero
| Program | Functional | Cutoff (eV) | Cell | Å³/atom | k-points | Energy (eV) | Pressure (GPa) | Largest force (eV/Å) |
| --- | --- | --- | --- | --- | --- | --- | --- | --- |
| VASP | r2scan+rvv10 (spin) | 500 | C2F8 | 15.412 | 13 | −62.23795 |  | 0.0774 |
| VASP | r2scan+rvv10 | 600 | C2F8 | 11.809 | 9 | −62.41822 | −0.097 | 0.0255 |
| VASP | r2scan+rvv10 | 600 | C2F8 | 11.789 | 12 | −62.41856 | 0.085 | 0.0128 |
| VASP | r2scan+rvv10 | 600 | C2F8 | 11.789 | 57 | −62.41869 | −0.056 | 0.0126 |
| VASP | r2scan+rvv10 (spin) | 500 | Pb4F8 | 16.100 | 12 | −275.77993 |  | 0.0422 |
| VASP | r2scan+rvv10 | 600 | Pb4F8 | 15.566 | 9 | −275.79955 | 0.082 | 0.0083 |
| VASP | r2scan+rvv10 | 600 | Pb4F8 | 15.566 | 28 | −275.79921 | 0.017 | 0.0084 |
| VASP | r2scan+rvv10 (spin) | 500 | F12Mn2Na4 | 12.813 | 9 | −132.09667 |  | 0.0546 |
| VASP | r2scan+rvv10 (spin) | 600 | F12Mn2Na4 | 12.633 | 6 | −132.11144 | 0.012 | 0.0038 |
| VASP | r2scan+rvv10 | 500 | F12Mn2Na4 | 12.633 | 6 | −125.92114 |  | 0.1809 |
| VASP | r2scan+rvv10 (spin) | 500 | F12Mn2Na4 | 12.633 | 6 | −132.09822 |  | 0.0323 |
| VASP | r2scan+rvv10 (spin) | 500 | F12Mn2Na4 | 12.633 | 6 | −132.09770 |  | 0.0301 |
| VASP | r2scan+rvv10 (spin) | 500 | F24Mn4Na8 | 12.633 | 9 | −264.18797 |  | 0.0324 |
| VASP | r2scan+rvv10 (spin) | 500 | F12Mn2Na4 | 12.633 | 9 | −132.09672 |  | 0.0326 |
| VASP | r2scan+rvv10 (spin) | 600 | F12Mn2Na4 | 12.633 | 18 | −132.11116 | 0.102 | 0.0036 |
| VASP | r2scan+rvv10 (spin) | 500 | Pt1Pb1F6 | 13.181 | 12 | −139.65798 |  | 0.0287 |
| VASP | r2scan+rvv10 | 600 | Pt1Pb1F6 | 12.814 | 12 | −139.67131 | 0.007 | 0.0065 |
| VASP | r2scan+rvv10 | 600 | Pt1Pb1F6 | 12.814 | 46 | −139.67311 | −0.004 | 0.0064 |
| VASP | r2scan+rvv10 (spin) | 500 | Se4Pb4F24 | 14.896 | 7 | −414.54296 |  | 0.2742 |
| VASP | r2scan+rvv10 | 600 | Se4Pb4F24 | 14.107 | 5 | −414.62531 | 0.047 | 0.0155 |
| VASP | r2scan+rvv10 | 600 | Se4Pb4F24 | 14.107 | 20 | −414.62282 | −0.005 | 0.0150 |
| VASP | r2scan+rvv10 (spin) | 500 | Pb1Mn1F6 | 12.716 | 12 | −110.29624 |  | 0.0325 |
| VASP | r2scan+rvv10 (spin) | 600 | Pb1Mn1F6 | 12.463 | 12 | −110.31733 | −0.087 | 0.0268 |
| VASP | r2scan+rvv10 | 500 | Pb1Mn1F6 | 12.463 | 12 | −107.39823 |  | 0.0822 |
| VASP | r2scan+rvv10 (spin) | 500 | Pb1Mn1F6 | 12.463 | 12 | −110.30834 |  | 0.0230 |
| VASP | r2scan+rvv10 (spin) | 500 | Pb2Mn2F12 | 12.463 | 6 | −220.62034 |  | 0.0262 |
| VASP | r2scan+rvv10 (spin) | 500 | Pb2Mn2F12 | 12.463 | 14 | −220.61624 |  | 0.0215 |
| VASP | r2scan+rvv10 (spin) | 500 | Pb1Mn1F6 | 12.463 | 13 | −110.30546 |  | 0.0224 |
| VASP | r2scan+rvv10 (spin) | 600 | Pb1Mn1F6 | 12.463 | 38 | −110.31721 | −0.010 | 0.0267 |
| VASP | r2scan+rvv10 (spin) | 500 | Na6Pt3F18 | 14.117 | 6 | −286.09240 |  | 0.0504 |
| VASP | r2scan+rvv10 | 600 | Na6Pt3F18 | 13.855 | 3 | −286.05420 | −0.038 | 0.0093 |
| VASP | r2scan+rvv10 | 600 | Na6Pt3F18 | 13.855 | 14 | −286.05767 | −0.304 | 0.0066 |
| VASP | r2scan+rvv10 (spin) | 500 | Si1Pb1F6 | 12.097 | 12 | −106.62931 |  | 0.0433 |
| VASP | r2scan+rvv10 | 600 | Si1Pb1F6 | 11.846 | 12 | −106.63113 | 0.112 | 0.0025 |
| VASP | r2scan+rvv10 | 600 | Si1Pb1F6 | 11.846 | 38 | −106.63112 | 0.053 | 0.0035 |
| VASP | r2scan+rvv10 (spin) | 500 | F8Pb2 | 13.350 | 9 | −154.47649 |  | 0.0900 |
| VASP | r2scan+rvv10 | 600 | F8Pb2 | 12.942 | 6 | −154.46395 | −0.072 | 0.0076 |
| VASP | r2scan+rvv10 | 600 | F8Pb2 | 12.942 | 27 | −154.46592 | −0.017 | 0.0076 |
